# More states and competing phases in DFT: KSe5Br3N4O3

DFT here is VASP in r²SCAN+rVV10.

S257, as DFT relaxed it:
P1; a 9.362, b 13.099, c 13.113, α 99.1, β 92.8, γ 101.7
K 0.711 0.582 0.393
K 0.738 0.837 0.879
K 0.797 0.109 0.400
K 0.744 0.345 0.913
Se 0.873 0.631 0.138
Se 0.158 0.920 0.433
Se 0.932 0.890 0.182
Se 0.205 0.584 0.496
Se 0.181 0.859 0.162
Se 0.877 0.881 0.605
Se 0.132 0.650 0.933
Se 0.952 0.644 0.684
Se 0.165 0.832 0.982
Se 0.200 0.607 0.674
Se 0.892 0.126 0.089
Se 0.161 0.402 0.438
Se 0.997 0.385 0.163
Se 0.227 0.103 0.476
Se 0.262 0.391 0.174
Se 0.886 0.384 0.643
Se 0.208 0.186 0.936
Se 0.992 0.143 0.671
Se 0.284 0.367 0.998
Se 0.251 0.140 0.655
Br 0.742 0.844 0.414
Br 0.035 0.647 0.305
Br 0.386 0.869 0.429
Br 0.782 0.608 0.927
Br 0.060 0.919 0.771
Br 0.381 0.630 0.936
Br 0.816 0.367 0.426
Br 0.076 0.150 0.255
Br 0.407 0.372 0.442
Br 0.764 0.090 0.895
Br 0.051 0.387 0.808
Br 0.431 0.127 0.929
N 0.562 0.885 0.063
N 0.474 0.645 0.268
N 0.420 0.682 0.212
N 0.545 0.900 0.146
N 0.397 0.883 0.713
N 0.578 0.624 0.602
N 0.574 0.652 0.685
N 0.462 0.871 0.780
N 0.632 0.327 0.120
N 0.507 0.114 0.296
N 0.431 0.118 0.231
N 0.594 0.337 0.198
N 0.432 0.423 0.729
N 0.579 0.087 0.655
N 0.615 0.090 0.577
N 0.493 0.393 0.787
O 0.818 0.759 0.171
O 0.889 0.920 0.068
O 0.727 0.560 0.172
O 0.838 0.515 0.681
O 0.909 0.670 0.569
O 0.732 0.866 0.669
O 0.939 0.265 0.068
O 0.970 0.462 0.080
O 0.749 0.121 0.154
O 0.909 0.020 0.585
O 0.959 0.214 0.582
O 0.736 0.318 0.677
K has 7 to 9 Br/N/O at 2.74–3.69 Å; Se has 0 to 2 Br/O at 1.61–3.65 Å; N–N contacts of 1.10 Å; Se–Se contacts of 2.31–2.47 Å.

The relaxation of S257 on the coarser k-mesh, printed by the script:
step   energy/eV  volume/Å³  force/(eV/Å)  pressure/GPa  cycles
   1  -714.34106   1552.694        0.5619         0.747      11
   2  -714.31953   1521.838        0.5755         0.984      11
   3  -714.45724   1555.069        0.1243        -0.029      13
   4  -714.45911   1551.555        0.1459        -0.132      11
   5  -714.47701   1552.015        0.0565         0.001      11
   6  -714.47881   1552.031        0.0607         0.019      10
   7   -714.4829   1550.881        0.0579        -0.014      11
   8  -714.48416   1550.429        0.0517         -0.03      10
   9  -714.48543   1550.113        0.0465        -0.018      10
  10  -714.48571    1549.06        0.0599        -0.013      10
  11  -714.48633   1548.236        0.0556        -0.007      11
  12  -714.48656   1549.489        0.0384         0.007      11

VASP's OSZICAR for S257, on the final 3×2×2 k-mesh:
       N       E                     dE             d eps       ncg     rms          rms(c)
DAV:   1    -0.714630563543E+03   -0.71463E+03   -0.79656E+00  5175   0.117E+01    0.255E+00
DAV:   2    -0.714546570957E+03    0.83993E-01   -0.74315E-01  6570   0.462E+00    0.150E+00
DAV:   3    -0.714557588988E+03   -0.11018E-01   -0.19005E-01  6720   0.118E+00    0.944E-01
DAV:   4    -0.714560564265E+03   -0.29753E-02   -0.37152E-02  7620   0.113E+00    0.508E-01
DAV:   5    -0.714555766718E+03    0.47975E-02   -0.13985E-02  6255   0.673E-01    0.168E-01
DAV:   6    -0.714556149874E+03   -0.38316E-03   -0.71124E-03  7275   0.226E-01    0.101E-01
DAV:   7    -0.714556061767E+03    0.88108E-04   -0.59663E-04  6585   0.146E-01    0.499E-02
DAV:   8    -0.714556065150E+03   -0.33834E-05   -0.22756E-04  6180   0.426E-02    0.312E-02
DAV:   9    -0.714556051239E+03    0.13911E-04   -0.14399E-05  2880   0.271E-02
   1 F= -.71455605E+03 E0= -.71455605E+03  d E =-.153183E-26

S16, as DFT relaxed it:
P1; a 6.750, b 12.512, c 19.371, α 99.5, β 90.6, γ 95.8
K 0.196 0.356 0.070
K 0.808 0.367 0.375
K 0.696 0.356 0.570
K 0.308 0.367 0.875
Se 0.239 0.137 0.163
Se 0.566 0.466 0.227
Se 0.088 0.979 0.194
Se 0.768 0.023 0.218
Se 0.082 0.179 0.451
Se 0.028 0.978 0.428
Se 0.349 0.488 0.442
Se 0.697 0.965 0.393
Se 0.517 0.968 0.494
Se 0.211 0.247 0.279
Se 0.739 0.138 0.663
Se 0.066 0.467 0.728
Se 0.589 0.980 0.694
Se 0.269 0.024 0.718
Se 0.582 0.180 0.951
Se 0.527 0.978 0.928
Se 0.849 0.488 0.942
Se 0.196 0.965 0.893
Se 0.016 0.967 0.994
Se 0.712 0.248 0.779
Br 0.679 0.538 0.059
Br 0.570 0.905 0.129
Br 0.940 0.421 0.219
Br 0.745 0.197 0.066
Br 0.951 0.783 0.006
Br 0.465 0.163 0.338
Br 0.180 0.539 0.559
Br 0.070 0.905 0.630
Br 0.441 0.422 0.719
Br 0.243 0.197 0.566
Br 0.446 0.783 0.506
Br 0.965 0.163 0.838
N 0.218 0.596 0.120
N 0.309 0.690 0.300
N 0.316 0.779 0.316
N 0.215 0.685 0.135
N 0.784 0.707 0.266
N 0.905 0.611 0.414
N 0.921 0.700 0.428
N 0.871 0.759 0.235
N 0.718 0.596 0.619
N 0.813 0.690 0.798
N 0.815 0.778 0.817
N 0.715 0.685 0.633
N 0.286 0.708 0.766
N 0.407 0.610 0.914
N 0.424 0.699 0.927
N 0.373 0.760 0.735
O 0.436 0.360 0.181
O 0.859 0.217 0.467
O 0.534 0.457 0.310
O 0.189 0.384 0.407
O 0.547 0.438 0.469
O 0.009 0.187 0.309
O 0.936 0.360 0.681
O 0.359 0.217 0.967
O 0.035 0.457 0.810
O 0.689 0.384 0.907
O 0.047 0.438 0.969
O 0.509 0.188 0.809
K has 6 or 8 Br/N/O at 2.59–3.46 Å; Se has 0 to 2 Br/O at 1.64–2.46 Å; N–N contacts of 1.10 Å; Se–Se contacts of 2.31–2.48 Å.

The relaxation of S16 on the coarser k-mesh, printed by the script:
step   energy/eV  volume/Å³  force/(eV/Å)  pressure/GPa  cycles
   1  -714.36067   1611.783        0.6208         0.616      11
   2  -714.34322   1579.759        0.6307          0.83      13
   3  -714.49156   1600.931         0.103         0.082      11
   4  -714.47759   1605.241        0.2013         -0.16      11
   5  -714.51131   1604.683        0.0387        -0.005      11

VASP's OSZICAR for S16, on the final 4×2×2 k-mesh:
       N       E                     dE             d eps       ncg     rms          rms(c)
DAV:   1    -0.714662020239E+03   -0.71466E+03   -0.82612E+00  8265   0.120E+01    0.249E+00
DAV:   2    -0.714554431758E+03    0.10759E+00   -0.97171E-01 10095   0.419E+00    0.140E+00
DAV:   3    -0.714550165929E+03    0.42658E-02   -0.16863E-01  9330   0.115E+00    0.999E-01
DAV:   4    -0.714543727152E+03    0.64388E-02   -0.41015E-02 11355   0.120E+00    0.424E-01
DAV:   5    -0.714539189574E+03    0.45376E-02   -0.20258E-02  9690   0.575E-01    0.229E-01
DAV:   6    -0.714538838210E+03    0.35136E-03   -0.70516E-03 10620   0.275E-01    0.116E-01
DAV:   7    -0.714538272590E+03    0.56562E-03   -0.78600E-04  9705   0.129E-01    0.613E-02
DAV:   8    -0.714537886794E+03    0.38580E-03   -0.57606E-04  8595   0.812E-02    0.288E-02
DAV:   9    -0.714537825357E+03    0.61437E-04   -0.35187E-04  9960   0.527E-02    0.196E-02
DAV:  10    -0.714537826005E+03   -0.64851E-06   -0.97905E-05  7380   0.268E-02
   1 F= -.71453783E+03 E0= -.71453783E+03  d E =-.736719E-23

KNO3, as DFT relaxed it:
R3m; a 5.428, b 5.428, c 8.353, α 90.0, β 90.0, γ 120.0
K 3a 0.333 0.667 0.673
N 3a 0.333 0.667 0.100
O 9b 0.467 0.533 0.098
K has 12 N/O at 2.76–3.23 Å; N–O contacts of 1.25 Å.

The relaxation of KNO3 on the coarser k-mesh, printed by the script:
step  energy/eV  volume/Å³  force/(eV/Å)  pressure/GPa  cycles
   1  -39.94736     75.228        0.1315         -0.52       7
   2  -39.95363     73.726        0.1337        -0.223       8
   3  -39.95886     71.242        0.0224         -0.06      10
   4  -39.95895     71.039         0.001        -0.095       9

VASP's OSZICAR for KNO3, on the final 6×6×6 k-mesh:
       N       E                     dE             d eps       ncg     rms          rms(c)
DAV:   1    -0.399585727637E+02   -0.39959E+02   -0.70693E-01  2048   0.130E+01    0.719E-01
DAV:   2    -0.399587800574E+02   -0.20729E-03   -0.33348E-02  3584   0.204E+00    0.623E-01
DAV:   3    -0.399586856617E+02    0.94396E-04   -0.10601E-03  3024   0.346E-01    0.230E-01
DAV:   4    -0.399587659378E+02   -0.80276E-04   -0.23388E-04  3536   0.158E-01    0.840E-02
DAV:   5    -0.399587804842E+02   -0.14546E-04   -0.29969E-05  2368   0.447E-02    0.133E-02
DAV:   6    -0.399587816601E+02   -0.11759E-05   -0.85925E-07  2464   0.121E-02
   1 F= -.39958782E+02 E0= -.39958782E+02  d E =-.283316E-32

KN3, as DFT relaxed it:
I4/mcm; a 6.037, b 6.037, c 6.898, α 90.0, β 90.0, γ 90.0
K 4a 0.000 0.000 0.750
N 4d 0.500 0.000 0.000
N 8h 0.638 0.138 0.000
K has 16 N at 2.91–3.48 Å; N–N contacts of 1.18 Å.

The relaxation of KN3 on the coarser k-mesh, printed by the script:
step  energy/eV  volume/Å³  force/(eV/Å)  pressure/GPa  cycles
   1  -72.20456    131.328        0.1367         -0.74       7
   2  -72.21671    128.718        0.1472         -0.25       9
   3  -72.22553    125.689        0.0021        -0.007      10

VASP's OSZICAR for KN3, on the final 5×5×6 k-mesh:
       N       E                     dE             d eps       ncg     rms          rms(c)
DAV:   1    -0.722264859230E+02   -0.72226E+02   -0.11267E+00  5016   0.127E+01    0.970E-01
DAV:   2    -0.722256061794E+02    0.87974E-03   -0.60714E-02  6712   0.240E+00    0.606E-01
DAV:   3    -0.722253899036E+02    0.21628E-03   -0.25139E-03  6016   0.490E-01    0.300E-01
DAV:   4    -0.722255303503E+02   -0.14045E-03   -0.79638E-04  6496   0.231E-01    0.136E-01
DAV:   5    -0.722255410254E+02   -0.10675E-04   -0.60000E-05  6344   0.589E-02    0.574E-02
DAV:   6    -0.722255441462E+02   -0.31208E-05   -0.67835E-06  5040   0.244E-02    0.167E-02
DAV:   7    -0.722255449613E+02   -0.81509E-06   -0.10417E-06  3904   0.139E-02
   1 F= -.72225545E+02 E0= -.72225545E+02  d E =-.229175E-11

K2SeO3, as DFT relaxed it:
P-3; a 6.097, b 6.097, c 6.856, α 90.0, β 90.0, γ 120.0
K 1a 0.000 0.000 0.000
K 2d 0.333 0.667 0.639
K 1b 0.000 0.000 0.500
Se 2d 0.667 0.333 0.842
O 6g 0.869 0.255 0.735
K has 6 O at 2.62–2.98 Å; Se has 3 O at 1.70 Å.

The relaxation of K2SeO3 on the coarser k-mesh, printed by the script:
step   energy/eV  volume/Å³  force/(eV/Å)  pressure/GPa  cycles
   1  -115.28961    227.519        0.1298        -0.781       9
   2  -115.30859    222.996        0.1359        -0.247      12
   3  -115.31264     219.74        0.0114         0.138      16
   4   -115.3118    220.469        0.0444        -0.081      14
   5  -115.31305    220.722        0.0056        -0.054      15

VASP's OSZICAR for K2SeO3, on the final 5×5×4 k-mesh:
       N       E                     dE             d eps       ncg     rms          rms(c)
DAV:   1    -0.115349801664E+03   -0.11535E+03   -0.14884E+00  2888   0.105E+01    0.148E+00
DAV:   2    -0.115312302379E+03    0.37499E-01   -0.21078E-01  3656   0.446E+00    0.998E-01
DAV:   3    -0.115312879783E+03   -0.57740E-03   -0.29359E-02  3624   0.108E+00    0.652E-01
DAV:   4    -0.115313350225E+03   -0.47044E-03   -0.37640E-03  3608   0.538E-01    0.219E-01
DAV:   5    -0.115313132041E+03    0.21818E-03   -0.13018E-03  3360   0.237E-01    0.164E-01
DAV:   6    -0.115313208629E+03   -0.76588E-04   -0.60529E-04  3784   0.154E-01    0.971E-02
DAV:   7    -0.115313166544E+03    0.42085E-04   -0.17764E-04  3456   0.104E-01    0.252E-02
DAV:   8    -0.115313170800E+03   -0.42556E-05   -0.23046E-05  3224   0.256E-02    0.376E-03
DAV:   9    -0.115313170983E+03   -0.18316E-06   -0.14081E-06  1880   0.123E-02
   1 F= -.11531317E+03 E0= -.11531317E+03  d E =-.154278E-12

K2SeO4, as DFT relaxed it:
Pnma; a 7.554, b 5.905, c 10.297, α 90.0, β 90.0, γ 90.0
K 4c 0.505 0.250 0.795
K 4c 0.338 0.250 0.417
Se 4c 0.277 0.250 0.080
O 4c 0.495 0.250 0.074
O 4c 0.190 0.250 0.932
O 8d 0.794 0.978 0.843
K has 6 or 7 O at 2.60–3.07 Å; Se has 4 O at 1.64–1.66 Å.

The relaxation of K2SeO4 on the coarser k-mesh, printed by the script:
step   energy/eV  volume/Å³  force/(eV/Å)  pressure/GPa  cycles
   1  -258.65732    477.696        0.2413        -0.816       9
   2  -258.70414    468.206          0.25        -0.185      22
   3  -258.72549    459.784        0.0459        -0.022      11
   4  -258.72748    459.311        0.0344         0.012      14

VASP's OSZICAR for K2SeO4, on the final 4×3×3 k-mesh:
       N       E                     dE             d eps       ncg     rms          rms(c)
DAV:   1    -0.258837163299E+03   -0.25884E+03   -0.36826E+00  3992   0.133E+01    0.206E+00
DAV:   2    -0.258746192553E+03    0.90971E-01   -0.50624E-01  5168   0.468E+00    0.186E+00
DAV:   3    -0.258746614103E+03   -0.42155E-03   -0.59478E-02  4928   0.956E-01    0.126E+00
DAV:   4    -0.258747766867E+03   -0.11528E-02   -0.52854E-03  5032   0.407E-01    0.337E-01
DAV:   5    -0.258747334570E+03    0.43230E-03   -0.42483E-03  4784   0.243E-01    0.249E-01
DAV:   6    -0.258747470770E+03   -0.13620E-03   -0.88759E-04  5144   0.132E-01    0.103E-01
DAV:   7    -0.258747398580E+03    0.72190E-04   -0.20509E-04  4392   0.868E-02    0.273E-02
DAV:   8    -0.258747401513E+03   -0.29329E-05   -0.33862E-05  3296   0.331E-02
   1 F= -.25874740E+03 E0= -.25874740E+03  d E =-.469461E-27

KSe5Br3O3, as DFT relaxed it:
P1; a 4.429, b 16.551, c 18.873, α 65.9, β 83.8, γ 85.0
K 0.230 0.750 0.879
K 0.182 0.509 0.129
K 0.199 0.273 0.381
K 0.173 0.011 0.618
Se 0.415 0.527 0.733
Se 0.135 0.693 0.229
Se 0.441 0.644 0.336
Se 0.090 0.071 0.944
Se 0.585 0.481 0.282
Se 0.852 0.408 0.926
Se 0.202 0.920 0.972
Se 0.508 0.880 0.077
Se 0.083 0.337 0.698
Se 0.709 0.710 0.034
Se 0.329 0.028 0.248
Se 0.135 0.185 0.728
Se 0.440 0.135 0.833
Se 0.087 0.590 0.446
Se 0.587 0.972 0.777
Se 0.661 0.931 0.424
Se 0.129 0.438 0.480
Se 0.431 0.391 0.586
Se 0.145 0.846 0.187
Se 0.678 0.227 0.535
Br 0.306 0.079 0.110
Br 0.193 0.659 0.744
Br 0.959 0.323 0.058
Br 0.700 0.575 0.982
Br 0.742 0.344 0.243
Br 0.748 0.282 0.898
Br 0.636 0.601 0.602
Br 0.165 0.166 0.256
Br 0.675 0.854 0.562
Br 0.690 0.101 0.474
Br 0.773 0.832 0.742
Br 0.781 0.804 0.392
O 0.217 0.464 0.293
O 0.650 0.556 0.193
O 0.722 0.499 0.779
O 0.074 0.698 0.048
O 0.188 0.438 0.884
O 0.681 0.788 0.945
O 0.223 0.953 0.790
O 0.644 0.047 0.687
O 0.692 0.014 0.259
O 0.040 0.215 0.552
O 0.299 0.951 0.412
O 0.653 0.309 0.449
K has 8 or 9 Br/O at 2.70–3.68 Å; Se has 0 to 3 Br/O at 1.62–2.44 Å; Se–Se contacts of 2.33–2.38 Å.

The relaxation of KSe5Br3O3 on the coarser k-mesh, printed by the script:
step   energy/eV  volume/Å³  force/(eV/Å)  pressure/GPa  cycles
   1  -570.96438   1257.674        0.7438         0.923      11
   2  -570.94463   1232.674        0.7476           1.2      12
   3  -571.07395   1257.001        0.1998         0.022      11
   4  -571.06596   1255.192        0.2737        -0.212      13
   5  -571.09108   1255.428        0.0929        -0.011      12
   6  -571.09368   1255.243        0.0851         0.012      11
   7  -571.10232   1255.367        0.0883         0.018      11
   8  -571.10034   1255.843        0.0763        -0.015      11
   9  -571.10586   1255.406        0.0408        -0.005      12
  10  -571.10434   1253.987        0.0614        -0.013      11
  11  -571.10805   1254.097        0.0251        -0.006      10

VASP's OSZICAR for KSe5Br3O3, on the final 5×2×2 k-mesh:
       N       E                     dE             d eps       ncg     rms          rms(c)
DAV:   1    -0.571147023680E+03   -0.57115E+03   -0.59407E+00  6728   0.108E+01    0.186E+00
DAV:   2    -0.571109793041E+03    0.37231E-01   -0.77703E-01  7760   0.371E+00    0.123E+00
DAV:   3    -0.571104110854E+03    0.56822E-02   -0.11728E-01  7688   0.112E+00    0.933E-01
DAV:   4    -0.571102425240E+03    0.16856E-02   -0.33305E-02  8768   0.111E+00    0.403E-01
DAV:   5    -0.571098570345E+03    0.38549E-02   -0.13003E-02  7704   0.549E-01    0.227E-01
DAV:   6    -0.571098602138E+03   -0.31793E-04   -0.62524E-03  8104   0.301E-01    0.114E-01
DAV:   7    -0.571098338888E+03    0.26325E-03   -0.12554E-03  7720   0.113E-01    0.445E-02
DAV:   8    -0.571098286430E+03    0.52458E-04   -0.13070E-04  7784   0.643E-02    0.255E-02
DAV:   9    -0.571098251483E+03    0.34947E-04   -0.11409E-04  6272   0.358E-02    0.196E-02
DAV:  10    -0.571098250989E+03    0.49369E-06   -0.51187E-05  5080   0.268E-02
   1 F= -.57109825E+03 E0= -.57109825E+03  d E =-.412298E-29

KSe5Br3N2O3, as DFT relaxed it:
P1; a 7.512, b 8.313, c 13.045, α 92.4, β 101.2, γ 112.8
K 0.488 0.919 0.571
K 0.460 0.416 0.476
Se 0.592 0.365 0.139
Se 0.392 0.486 0.190
Se 0.805 0.826 0.393
Se 0.384 0.257 0.963
Se 0.555 0.629 0.818
Se 0.573 0.860 0.119
Se 0.373 0.974 0.211
Se 0.845 0.305 0.439
Se 0.350 0.799 0.957
Se 0.489 0.065 0.886
Br 0.200 0.727 0.302
Br 0.142 0.533 0.586
Br 0.671 0.439 0.726
Br 0.133 0.256 0.255
Br 0.120 0.045 0.526
Br 0.844 0.753 0.957
N 0.019 0.401 0.959
N 0.874 0.137 0.729
N 0.035 0.186 0.759
N 0.920 0.359 0.014
O 0.580 0.787 0.747
O 0.659 0.754 0.474
O 0.734 0.967 0.328
O 0.195 0.957 0.112
O 0.682 0.218 0.511
O 0.763 0.434 0.370
K has 7 Br/N/O at 2.60–3.67 Å; Se has 0 to 3 Br/O at 1.62–2.46 Å; N–N contacts of 1.10 Å; Se–Se contacts of 2.29–2.51 Å.

The relaxation of KSe5Br3N2O3 on the coarser k-mesh, printed by the script:
step   energy/eV  volume/Å³  force/(eV/Å)  pressure/GPa  cycles
   1  -320.88346    735.524        0.6549          0.75      11
   2  -320.87361    720.908        0.6648         0.987      11
   3  -320.94797    734.517        0.0818         0.018      12
   4  -320.94653    732.106        0.1443        -0.072      11
   5  -320.95593    732.569        0.0605        -0.011      12
   6  -320.94827    731.742        0.1645        -0.067      11
   7  -320.95917    731.666        0.0842         0.006      11
   8  -320.95991    731.766        0.1374        -0.021      10
   9  -320.96063    731.682        0.1524        -0.027      10
  10  -320.96111    731.047         0.095        -0.011      10
  11  -320.96151    730.699        0.0678         0.005      10
  12    -320.962    730.348        0.1565        -0.003      10
  13  -320.96254     730.52        0.0418         0.012      10
  14  -320.96256    730.856        0.1991         -0.03      10
  15  -320.96272    730.809        0.0754         0.001      11
  16  -320.96283    730.311        0.0251        -0.003      11

VASP's OSZICAR for KSe5Br3N2O3, on the final 4×3×2 k-mesh:
       N       E                     dE             d eps       ncg     rms          rms(c)
DAV:   1    -0.321023289338E+03   -0.32102E+03   -0.34522E+00  4488   0.117E+01    0.162E+00
DAV:   2    -0.320978320563E+03    0.44969E-01   -0.51204E-01  5064   0.474E+00    0.902E-01
DAV:   3    -0.320975198116E+03    0.31224E-02   -0.85294E-02  5160   0.130E+00    0.673E-01
DAV:   4    -0.320969459193E+03    0.57389E-02   -0.22640E-02  5704   0.123E+00    0.243E-01
DAV:   5    -0.320967555417E+03    0.19038E-02   -0.10097E-02  5256   0.572E-01    0.137E-01
DAV:   6    -0.320967395525E+03    0.15989E-03   -0.27695E-03  5160   0.255E-01    0.810E-02
DAV:   7    -0.320966946228E+03    0.44930E-03   -0.58374E-04  5224   0.137E-01    0.374E-02
DAV:   8    -0.320966806226E+03    0.14000E-03   -0.32957E-04  4824   0.928E-02    0.214E-02
DAV:   9    -0.320966811693E+03   -0.54667E-05   -0.21348E-04  5104   0.546E-02    0.126E-02
DAV:  10    -0.320966816965E+03   -0.52721E-05   -0.16619E-05  2736   0.250E-02
   1 F= -.32096682E+03 E0= -.32096682E+03  d E =-.188811E-17

KSe2Br3O3, as DFT relaxed it:
P21; a 6.192, b 6.262, c 11.143, α 90.0, β 98.5, γ 90.0
K 2a 0.831 0.960 0.359
Se 2a 0.746 0.431 0.137
Se 2a 0.794 0.941 0.700
Br 2a 0.505 0.760 0.117
Br 2a 0.076 0.136 0.120
Br 2a 0.336 0.768 0.426
O 2a 0.871 0.797 0.593
O 2a 0.371 0.796 0.767
O 2a 0.044 0.085 0.762
K has 9 Br/O at 2.73–3.47 Å; Se has 2 O at 1.62–1.86 Å.

The relaxation of KSe2Br3O3 on the coarser k-mesh, printed by the script:
step   energy/eV  volume/Å³  force/(eV/Å)  pressure/GPa  cycles
   1  -201.57646    423.362        0.5406         1.261      11
   2  -201.57621    431.884        0.5347         0.925      12
   3  -201.62945    427.306         0.056         0.068      10
   4  -201.62854    427.472        0.0848        -0.078      12
   5   -201.6323    427.324        0.0134             0      11

VASP's OSZICAR for KSe2Br3O3, on the final 4×4×2 k-mesh:
       N       E                     dE             d eps       ncg     rms          rms(c)
DAV:   1    -0.201645843295E+03   -0.20165E+03   -0.23808E+00  4136   0.117E+01    0.118E+00
DAV:   2    -0.201635902116E+03    0.99412E-02   -0.28888E-01  4768   0.339E+00    0.861E-01
DAV:   3    -0.201629228328E+03    0.66738E-02   -0.42068E-02  4768   0.135E+00    0.547E-01
DAV:   4    -0.201628573331E+03    0.65500E-03   -0.10961E-02  4856   0.673E-01    0.208E-01
DAV:   5    -0.201627850915E+03    0.72242E-03   -0.21949E-03  4912   0.315E-01    0.874E-02
DAV:   6    -0.201627826976E+03    0.23939E-04   -0.75039E-04  4912   0.145E-01    0.654E-02
DAV:   7    -0.201627730120E+03    0.96856E-04   -0.44237E-04  4672   0.143E-01    0.264E-02
DAV:   8    -0.201627725049E+03    0.50715E-05   -0.44400E-05  4528   0.531E-02
   1 F= -.20162773E+03 E0= -.20162773E+03  d E =-.213197E-25

K2Se3Br2O6, as DFT relaxed it:
Cm; a 12.650, b 6.515, c 6.490, α 90.0, β 102.3, γ 90.0
K 2a 0.216 0.500 0.132
K 2a 0.308 0.000 0.879
Se 2a 0.044 0.000 0.964
Se 4b 0.478 0.213 0.441
Br 2a 0.163 0.000 0.368
Br 2a 0.334 0.500 0.664
O 2a 0.412 0.000 0.551
O 2a 0.062 0.500 0.374
O 4b 0.399 0.745 0.212
O 4b 0.103 0.202 0.881
K has 8 or 9 Br/O at 2.74–3.72 Å; Se has 2 or 3 O at 1.63–1.85 Å.

The relaxation of K2Se3Br2O6 on the coarser k-mesh, printed by the script:
step   energy/eV  volume/Å³  force/(eV/Å)  pressure/GPa  cycles
   1  -133.96695    262.534        0.8116         1.361       9
   2  -133.96152    257.317        0.8204         1.768      11
   3  -134.00064    261.445        0.0525         0.103      11
   4  -133.99128    261.913        0.1299        -0.188      10
   5  -134.00162     261.35        0.0149         0.036      10

VASP's OSZICAR for K2Se3Br2O6, on the final 4×4×4 k-mesh:
       N       E                     dE             d eps       ncg     rms          rms(c)
DAV:   1    -0.134028579488E+03   -0.13403E+03   -0.15855E+00  3866   0.122E+01    0.132E+00
DAV:   2    -0.133998217816E+03    0.30362E-01   -0.19063E-01  4520   0.530E+00    0.942E-01
DAV:   3    -0.134001284223E+03   -0.30664E-02   -0.39188E-02  4690   0.136E+00    0.648E-01
DAV:   4    -0.134002483243E+03   -0.11990E-02   -0.11241E-02  5200   0.109E+00    0.226E-01
DAV:   5    -0.134001668629E+03    0.81461E-03   -0.27326E-03  4920   0.713E-01    0.590E-02
DAV:   6    -0.134001705100E+03   -0.36471E-04   -0.79342E-04  4016   0.137E-01    0.414E-02
DAV:   7    -0.134001713648E+03   -0.85481E-05   -0.90601E-05  5720   0.102E-01    0.252E-02
DAV:   8    -0.134001717147E+03   -0.34995E-05   -0.18884E-05  3432   0.319E-02
   1 F= -.13400172E+03 E0= -.13400172E+03  d E =-.196036E-26

KSe2BrO4, as DFT relaxed it:
Pmma; a 5.111, b 8.729, c 6.465, α 90.0, β 90.0, γ 90.0
K 2f 0.750 0.500 0.304
Se 4k 0.250 0.791 0.155
Br 2e 0.750 0.000 0.270
O 4k 0.750 0.672 0.652
O 4g 0.500 0.692 0.000
K has 10 O at 2.71–2.98 Å; Se has 3 O at 1.62–1.84 Å.

The relaxation of KSe2BrO4 on the coarser k-mesh, printed by the script:
step   energy/eV  volume/Å³  force/(eV/Å)  pressure/GPa  cycles
   1  -162.39329    285.129        0.6685         1.952       9
   2  -162.39039    290.865        0.6835         1.408      12
   3  -162.43152    289.247        0.0814        -0.195      10
   4  -162.43485    288.662        0.0863        -0.154      11
   5  -162.43779    288.443        0.0145         0.028      10

VASP's OSZICAR for KSe2BrO4, on the final 5×4×3 k-mesh:
       N       E                     dE             d eps       ncg     rms          rms(c)
DAV:   1    -0.162486379203E+03   -0.16249E+03   -0.20756E+00  3622   0.122E+01    0.149E+00
DAV:   2    -0.162436941515E+03    0.49438E-01   -0.27389E-01  4416   0.505E+00    0.119E+00
DAV:   3    -0.162438412176E+03   -0.14707E-02   -0.43092E-02  4280   0.135E+00    0.768E-01
DAV:   4    -0.162438456681E+03   -0.44505E-04   -0.11629E-02  4792   0.962E-01    0.205E-01
DAV:   5    -0.162437826659E+03    0.63002E-03   -0.21367E-03  4136   0.571E-01    0.932E-02
DAV:   6    -0.162437871293E+03   -0.44633E-04   -0.93986E-04  4072   0.153E-01    0.564E-02
DAV:   7    -0.162437856090E+03    0.15203E-04   -0.11236E-04  4552   0.126E-01    0.263E-02
DAV:   8    -0.162437859273E+03   -0.31837E-05   -0.29404E-05  3288   0.464E-02
   1 F= -.16243786E+03 E0= -.16243786E+03  d E =-.208858E-21

KSeBr3O, as DFT relaxed it:
P21/c; a 9.589, b 7.391, c 13.384, α 90.0, β 134.1, γ 90.0
K 4e 0.717 0.960 0.281
Se 4e 0.925 0.657 0.587
Br 4e 0.718 0.500 0.327
Br 4e 0.119 0.729 0.842
Br 4e 0.390 0.232 0.991
O 4e 0.037 0.156 0.455
K has 8 Br/O at 2.64–3.75 Å; Se has 2 Br/O at 1.62–2.47 Å.

The relaxation of KSeBr3O on the coarser k-mesh, printed by the script:
step   energy/eV  volume/Å³  force/(eV/Å)  pressure/GPa  cycles
   1   -291.7341    672.955        0.4379         0.928      11
   2  -291.73662    686.499        0.4352         0.629      15
   3  -291.82031    680.742        0.0442         0.074      11
   4  -291.82253    679.852         0.046        -0.011      11
   5  -291.82582    680.706        0.0105         0.015      12

VASP's OSZICAR for KSeBr3O, on the final 3×3×3 k-mesh:
       N       E                     dE             d eps       ncg     rms          rms(c)
DAV:   1    -0.291919443774E+03   -0.29192E+03   -0.25868E+00  2520   0.846E+00    0.201E+00
DAV:   2    -0.291812447911E+03    0.10700E+00   -0.44954E-01  3248   0.690E+00    0.111E+00
DAV:   3    -0.291826814788E+03   -0.14367E-01   -0.13543E-01  3304   0.143E+00    0.828E-01
DAV:   4    -0.291831148787E+03   -0.43340E-02   -0.21450E-02  3832   0.152E+00    0.405E-01
DAV:   5    -0.291827225684E+03    0.39231E-02   -0.75007E-03  3520   0.904E-01    0.158E-01
DAV:   6    -0.291827494634E+03   -0.26895E-03   -0.40690E-03  3520   0.216E-01    0.754E-02
DAV:   7    -0.291827445864E+03    0.48770E-04   -0.22960E-04  3584   0.124E-01    0.366E-02
DAV:   8    -0.291827469761E+03   -0.23897E-04   -0.18177E-04  3432   0.507E-02    0.335E-02
DAV:   9    -0.291827460942E+03    0.88185E-05   -0.74696E-06  1864   0.280E-02    0.180E-02
DAV:  10    -0.291827457437E+03    0.35057E-05   -0.19134E-05  2320   0.218E-02
   1 F= -.29182746E+03 E0= -.29182746E+03  d E =-.384071E-26
